# More states and competing phases in DFT: Y3Ga5B8O24

DFT here is VASP in r²SCAN+rVV10.

S2, as DFT relaxed it:
R-3; a 9.413, b 9.413, c 15.182, α 90.0, β 90.0, γ 120.0
Y 9e 0.167 0.333 0.333
Ga 9d 0.833 0.167 0.167
Ga 3a 0.000 0.000 0.000
Ga 3b 0.333 0.667 0.167
B 18f 0.992 0.501 0.244
B 6c 0.333 0.667 0.903
O 18f 0.497 0.147 0.254
O 18f 0.321 0.805 0.907
O 18f 0.521 0.817 0.089
O 18f 0.010 0.320 0.094
Y has 6 O at 2.25–2.27 Å; Ga has 6 O at 1.91–2.11 Å; B has 3 O at 1.37–1.38 Å.

The relaxation of S2 on the coarser k-mesh, printed by the script:
step   energy/eV  volume/Å³  force/(eV/Å)  pressure/GPa  cycles
   1  -421.91725    385.405        0.0787         1.365      10
   2  -421.93388    388.318        0.0029        -0.029      18

VASP's OSZICAR for S2, on the final 3×3×3 k-mesh:
       N       E                     dE             d eps       ncg     rms          rms(c)
DAV:   1    -0.422024830323E+03   -0.42202E+03   -0.75514E+00  2696   0.172E+01    0.336E+00
DAV:   2    -0.421935296852E+03    0.89533E-01   -0.81614E-01  3496   0.569E+00    0.317E+00
DAV:   3    -0.421939156203E+03   -0.38594E-02   -0.13113E-01  3792   0.152E+00    0.268E+00
DAV:   4    -0.421944643117E+03   -0.54869E-02   -0.35237E-02  3864   0.911E-01    0.178E+00
DAV:   5    -0.421937088529E+03    0.75546E-02   -0.20122E-02  3552   0.536E-01    0.393E-01
DAV:   6    -0.421937927398E+03   -0.83887E-03   -0.58048E-03  3656   0.364E-01    0.520E-01
DAV:   7    -0.421937601555E+03    0.32584E-03   -0.62171E-04  4024   0.907E-02    0.416E-01
DAV:   8    -0.421936950007E+03    0.65155E-03   -0.20418E-04  3448   0.595E-02    0.205E-01
DAV:   9    -0.421936608249E+03    0.34176E-03   -0.37339E-05  2600   0.287E-02    0.698E-02
DAV:  10    -0.421936595667E+03    0.12582E-04   -0.10627E-05  1960   0.256E-02    0.517E-02
DAV:  11    -0.421936416534E+03    0.17913E-03   -0.12707E-05  2088   0.181E-02    0.253E-02
DAV:  12    -0.421936459651E+03   -0.43118E-04   -0.62940E-06  1984   0.183E-02    0.542E-03
DAV:  13    -0.421936457039E+03    0.26118E-05   -0.33723E-06  1992   0.101E-02
   1 F= -.42193646E+03 E0= -.42193646E+03  d E =-.134642E-11

S3, as DFT relaxed it:
P-1; a 7.414, b 7.417, c 8.157, α 68.6, β 68.6, γ 78.7
Y 1e 0.500 0.500 0.000
Y 2i 0.256 0.746 0.494
Ga 1c 0.000 0.500 0.000
Ga 2i 0.755 0.756 0.504
Ga 1d 0.500 0.000 0.000
Ga 1a 0.000 0.000 0.000
B 2i 0.864 0.869 0.766
B 2i 0.627 0.110 0.255
B 2i 0.890 0.384 0.749
B 2i 0.352 0.356 0.761
O 2i 0.826 0.455 0.896
O 2i 0.552 0.720 0.110
O 2i 0.522 0.746 0.732
O 2i 0.584 0.697 0.396
O 2i 0.298 0.969 0.601
O 2i 0.290 0.994 0.225
O 2i 0.190 0.527 0.392
O 2i 0.214 0.507 0.773
O 2i 0.931 0.805 0.614
O 2i 0.295 0.942 0.905
O 2i 0.045 0.196 0.100
O 2i 0.016 0.221 0.747
Y has 6 O at 2.25–2.28 Å; Ga has 6 O at 1.92–2.11 Å; B has 3 O at 1.37–1.38 Å.

The relaxation of S3 on the coarser k-mesh, printed by the script:
step   energy/eV  volume/Å³  force/(eV/Å)  pressure/GPa  cycles
   1  -421.89806    385.156        0.1008         1.315      13
   2  -421.91414    387.872        0.0237        -0.001      16

VASP's OSZICAR for S3, on the final 4×4×3 k-mesh:
       N       E                     dE             d eps       ncg     rms          rms(c)
DAV:   1    -0.422010141871E+03   -0.42201E+03   -0.76806E+00 11672   0.175E+01    0.336E+00
DAV:   2    -0.421916988561E+03    0.93153E-01   -0.81588E-01 15200   0.573E+00    0.321E+00
DAV:   3    -0.421920220820E+03   -0.32323E-02   -0.12121E-01 15832   0.153E+00    0.273E+00
DAV:   4    -0.421925074294E+03   -0.48535E-02   -0.34866E-02 16896   0.125E+00    0.169E+00
DAV:   5    -0.421917925807E+03    0.71485E-02   -0.19215E-02 14976   0.587E-01    0.326E-01
DAV:   6    -0.421918651415E+03   -0.72561E-03   -0.51214E-03 15880   0.433E-01    0.511E-01
DAV:   7    -0.421918169718E+03    0.48170E-03   -0.82094E-04 17744   0.141E-01    0.351E-01
DAV:   8    -0.421917869379E+03    0.30034E-03   -0.17994E-04 14376   0.116E-01    0.261E-01
DAV:   9    -0.421917386588E+03    0.48279E-03   -0.77404E-05 11656   0.637E-02    0.810E-02
DAV:  10    -0.421917245602E+03    0.14099E-03   -0.22608E-05  9264   0.425E-02    0.189E-02
DAV:  11    -0.421917279526E+03   -0.33924E-04   -0.98879E-06  8528   0.216E-02    0.317E-02
DAV:  12    -0.421917170943E+03    0.10858E-03   -0.61557E-06  8456   0.201E-02    0.149E-02
DAV:  13    -0.421917196696E+03   -0.25753E-04   -0.53807E-06  8520   0.171E-02    0.158E-03
DAV:  14    -0.421917202906E+03   -0.62098E-05   -0.33536E-06  8400   0.110E-02
   1 F= -.42191720E+03 E0= -.42191720E+03  d E =-.567606E-32

S4, as DFT relaxed it:
P1; a 4.689, b 8.146, c 10.503, α 74.6, β 89.9, γ 90.0
Y 0.020 0.267 0.238
Y 0.502 0.995 0.510
Y 0.480 0.741 0.241
Ga 0.999 0.498 0.517
Ga 0.493 0.504 0.980
Ga 0.000 0.747 0.757
Ga 0.006 0.007 0.986
Ga 0.501 0.252 0.754
B 0.503 0.379 0.392
B 0.503 0.879 0.871
B 0.492 0.615 0.639
B 0.511 0.133 0.093
B 0.990 0.866 0.380
B 0.996 0.376 0.867
B 0.009 0.126 0.645
B 0.986 0.634 0.096
O 0.620 0.239 0.364
O 0.651 0.730 0.871
O 0.209 0.389 0.396
O 0.209 0.874 0.875
O 0.670 0.516 0.396
O 0.140 0.523 0.870
O 0.788 0.628 0.631
O 0.803 0.124 0.099
O 0.350 0.469 0.634
O 0.808 0.499 0.101
O 0.338 0.754 0.649
O 0.377 0.283 0.092
O 0.138 0.716 0.399
O 0.144 0.230 0.867
O 0.703 0.873 0.368
O 0.701 0.379 0.864
O 0.135 0.014 0.372
O 0.652 0.026 0.869
O 0.300 0.134 0.646
O 0.274 0.603 0.104
O 0.886 0.972 0.643
O 0.346 0.991 0.100
O 0.843 0.271 0.630
O 0.881 0.787 0.107
Y has 6 O at 2.19–2.33 Å; Ga has 6 O at 1.92–2.09 Å; B has 3 O at 1.35–1.39 Å.

The relaxation of S4 on the coarser k-mesh, printed by the script:
step   energy/eV  volume/Å³  force/(eV/Å)  pressure/GPa  cycles
   1  -421.79617    384.021        0.1001         1.402      18
   2  -421.81501    386.775        0.0162        -0.021      13

VASP's OSZICAR for S4, on the final 5×3×3 k-mesh:
       N       E                     dE             d eps       ncg     rms          rms(c)
DAV:   1    -0.421890764335E+03   -0.42189E+03   -0.75503E+00 10176   0.174E+01    0.313E+00
DAV:   2    -0.421819706445E+03    0.71058E-01   -0.78794E-01 13336   0.568E+00    0.330E+00
DAV:   3    -0.421824446643E+03   -0.47402E-02   -0.11336E-01 13968   0.165E+00    0.304E+00
DAV:   4    -0.421831469992E+03   -0.70233E-02   -0.43745E-02 14944   0.264E+00    0.190E+00
DAV:   5    -0.421820104212E+03    0.11366E-01   -0.28427E-02 13512   0.830E-01    0.564E-01
DAV:   6    -0.421819506611E+03    0.59760E-03   -0.13628E-02 13880   0.129E+00    0.439E-01
DAV:   7    -0.421819257108E+03    0.24950E-03   -0.32188E-03 14432   0.600E-01    0.318E-01
DAV:   8    -0.421818929540E+03    0.32757E-03   -0.13447E-03 13976   0.485E-01    0.219E-01
DAV:   9    -0.421818624622E+03    0.30492E-03   -0.41807E-04 12856   0.120E-01    0.115E-01
DAV:  10    -0.421818433887E+03    0.19074E-03   -0.12192E-04  9304   0.614E-02    0.307E-02
DAV:  11    -0.421818455691E+03   -0.21804E-04   -0.25115E-05  8056   0.419E-02    0.339E-02
DAV:  12    -0.421818382566E+03    0.73124E-04   -0.18869E-05  8264   0.639E-02    0.591E-03
DAV:  13    -0.421818394999E+03   -0.12433E-04   -0.86146E-06  7560   0.161E-02    0.100E-02
DAV:  14    -0.421818390224E+03    0.47749E-05   -0.46958E-06  7528   0.145E-02
   1 F= -.42181839E+03 E0= -.42181839E+03  d E =-.173824E-12

S12, as DFT relaxed it:
P1; a 4.688, b 8.137, c 10.511, α 101.7, β 91.4, γ 90.3
Y 0.488 0.016 0.002
Y 0.495 0.504 0.506
Y 0.985 0.003 0.507
Ga 0.480 0.768 0.253
Ga 0.991 0.732 0.761
Ga 0.969 0.270 0.248
Ga 0.517 0.242 0.762
Ga 0.976 0.543 0.021
B 0.986 0.631 0.359
B 0.026 0.095 0.860
B 0.973 0.907 0.144
B 0.009 0.376 0.656
B 0.474 0.133 0.359
B 0.508 0.602 0.884
B 0.478 0.413 0.131
B 0.492 0.871 0.647
O 0.860 0.480 0.363
O 0.782 0.850 0.641
O 0.279 0.643 0.361
O 0.215 0.224 0.878
O 0.822 0.770 0.367
O 0.131 0.937 0.863
O 0.684 0.898 0.152
O 0.845 0.236 0.649
O 0.093 0.059 0.135
O 0.876 0.524 0.648
O 0.135 0.763 0.129
O 0.211 0.601 0.884
O 0.348 0.980 0.362
O 0.664 0.458 0.888
O 0.764 0.152 0.368
O 0.658 0.747 0.882
O 0.307 0.273 0.363
O 0.739 0.113 0.859
O 0.180 0.410 0.125
O 0.322 0.731 0.644
O 0.625 0.270 0.135
O 0.301 0.365 0.651
O 0.624 0.563 0.134
O 0.378 0.023 0.639
Y has 6 O at 2.19–2.45 Å; Ga has 5 or 6 O at 1.90–2.14 Å; B has 3 O at 1.35–1.40 Å.

The relaxation of S12 on the coarser k-mesh, printed by the script:
step   energy/eV  volume/Å³  force/(eV/Å)  pressure/GPa  cycles
   1  -421.08876    390.071        0.1561          1.24      20
   2  -421.10725    392.488        0.0169        -0.002      14

VASP's OSZICAR for S12, on the final 5×3×3 k-mesh:
       N       E                     dE             d eps       ncg     rms          rms(c)
DAV:   1    -0.421227208278E+03   -0.42123E+03   -0.77539E+00 10296   0.173E+01    0.339E+00
DAV:   2    -0.421111545313E+03    0.11566E+00   -0.84530E-01 13568   0.573E+00    0.320E+00
DAV:   3    -0.421114858772E+03   -0.33135E-02   -0.11656E-01 14248   0.136E+00    0.288E+00
DAV:   4    -0.421120826344E+03   -0.59676E-02   -0.41648E-02 14792   0.107E+00    0.152E+00
DAV:   5    -0.421110438256E+03    0.10388E-01   -0.25579E-02 12888   0.632E-01    0.457E-01
DAV:   6    -0.421111900131E+03   -0.14619E-02   -0.69162E-03 14080   0.391E-01    0.539E-01
DAV:   7    -0.421111896361E+03    0.37701E-05   -0.66030E-04 14512   0.962E-02    0.557E-01
DAV:   8    -0.421111443170E+03    0.45319E-03   -0.19321E-04 13040   0.715E-02    0.431E-01
DAV:   9    -0.421110605253E+03    0.83792E-03   -0.20736E-04 13944   0.560E-02    0.176E-01
DAV:  10    -0.421110133069E+03    0.47218E-03   -0.47179E-05  9224   0.563E-02    0.133E-01
DAV:  11    -0.421110061908E+03    0.71161E-04   -0.38309E-05  8936   0.240E-02    0.138E-01
DAV:  12    -0.421110082026E+03   -0.20118E-04   -0.70460E-06  7544   0.161E-02    0.127E-01
DAV:  13    -0.421110071775E+03    0.10251E-04   -0.69218E-06  7544   0.218E-02
   1 F= -.42111007E+03 E0= -.42111007E+03  d E =-.276409E-22

S44, as DFT relaxed it:
P1; a 4.726, b 8.185, c 11.375, α 111.0, β 101.9, γ 90.1
Y 0.770 0.510 0.001
Y 0.256 0.998 0.004
Y 0.505 0.912 0.487
Ga 0.135 0.541 0.748
Ga 0.896 0.968 0.254
Ga 0.001 0.415 0.484
Ga 0.645 0.054 0.766
Ga 0.384 0.458 0.252
B 0.575 0.323 0.629
B 0.827 0.244 0.145
B 0.194 0.268 0.863
B 0.442 0.196 0.365
B 0.079 0.819 0.641
B 0.344 0.740 0.143
B 0.691 0.761 0.855
B 0.947 0.675 0.358
O 0.677 0.173 0.643
O 0.952 0.092 0.141
O 0.279 0.344 0.615
O 0.534 0.251 0.143
O 0.762 0.446 0.619
O 0.516 0.873 0.138
O 0.487 0.259 0.873
O 0.740 0.190 0.374
O 0.033 0.137 0.874
O 0.787 0.544 0.373
O 0.071 0.420 0.862
O 0.302 0.345 0.371
O 0.171 0.652 0.620
O 0.457 0.584 0.138
O 0.797 0.850 0.645
O 0.053 0.759 0.135
O 0.265 0.950 0.645
O 0.986 0.380 0.139
O 0.984 0.750 0.861
O 0.234 0.665 0.357
O 0.527 0.623 0.856
O 0.288 0.050 0.358
O 0.576 0.920 0.872
O 0.832 0.831 0.362
Y has 6 O at 2.23–2.30 Å; Ga has 6 O at 1.92–2.08 Å; B has 3 O at 1.36–1.40 Å.

The relaxation of S44 on the coarser k-mesh, printed by the script:
step   energy/eV  volume/Å³  force/(eV/Å)  pressure/GPa  cycles
   1  -420.65196     398.23        0.1903         1.297      16
   2  -420.67201    400.557        0.0136        -0.015      14

VASP's OSZICAR for S44, on the final 5×3×3 k-mesh:
       N       E                     dE             d eps       ncg     rms          rms(c)
DAV:   1    -0.420772662560E+03   -0.42077E+03   -0.76590E+00 10272   0.172E+01    0.333E+00
DAV:   2    -0.420674191402E+03    0.98471E-01   -0.82655E-01 13504   0.593E+00    0.330E+00
DAV:   3    -0.420679053363E+03   -0.48620E-02   -0.13283E-01 13872   0.167E+00    0.301E+00
DAV:   4    -0.420687093435E+03   -0.80401E-02   -0.49665E-02 14928   0.231E+00    0.180E+00
DAV:   5    -0.420675821377E+03    0.11272E-01   -0.28541E-02 12648   0.701E-01    0.598E-01
DAV:   6    -0.420674969610E+03    0.85177E-03   -0.12856E-02 14128   0.103E+00    0.495E-01
DAV:   7    -0.420674636250E+03    0.33336E-03   -0.29585E-03 15144   0.350E-01    0.358E-01
DAV:   8    -0.420674479595E+03    0.15666E-03   -0.10452E-03 13568   0.304E-01    0.292E-01
DAV:   9    -0.420673971171E+03    0.50842E-03   -0.27192E-04 12576   0.815E-02    0.119E-01
DAV:  10    -0.420673750304E+03    0.22087E-03   -0.56319E-05  8096   0.860E-02    0.286E-02
DAV:  11    -0.420673843174E+03   -0.92870E-04   -0.36109E-05  8056   0.374E-02    0.579E-02
DAV:  12    -0.420673802167E+03    0.41007E-04   -0.15485E-05  7928   0.227E-02    0.394E-02
DAV:  13    -0.420673763959E+03    0.38209E-04   -0.53204E-06  7544   0.166E-02    0.245E-02
DAV:  14    -0.420673728163E+03    0.35796E-04   -0.36566E-06  7496   0.149E-02    0.107E-02
DAV:  15    -0.420673712171E+03    0.15992E-04   -0.31949E-06  7184   0.103E-02    0.563E-03
DAV:  16    -0.420673711514E+03    0.65705E-06   -0.28000E-06  7072   0.108E-02
   1 F= -.42067371E+03 E0= -.42067371E+03  d E =-.601654E-35

S56, as DFT relaxed it:
P1; a 4.705, b 8.218, c 10.624, α 74.1, β 89.4, γ 89.7
Y 0.474 0.989 0.000
Y 0.009 0.250 0.736
Y 0.005 0.495 0.015
Ga 0.511 0.757 0.738
Ga 0.531 0.515 0.519
Ga 0.488 0.229 0.259
Ga 0.008 0.996 0.490
Ga 0.491 0.591 0.246
B 0.987 0.798 0.154
B 0.025 0.639 0.614
B 0.975 0.105 0.153
B 0.004 0.871 0.858
B 0.966 0.366 0.371
B 0.496 0.126 0.604
B 0.513 0.390 0.868
B 0.523 0.866 0.385
O 0.166 0.497 0.603
O 0.112 0.952 0.152
O 0.730 0.625 0.631
O 0.690 0.115 0.144
O 0.170 0.781 0.617
O 0.704 0.783 0.147
O 0.296 0.874 0.844
O 0.255 0.385 0.348
O 0.840 0.735 0.859
O 0.396 0.712 0.381
O 0.890 0.010 0.890
O 0.800 0.502 0.382
O 0.665 0.983 0.627
O 0.612 0.445 0.146
O 0.207 0.123 0.591
O 0.169 0.680 0.131
O 0.611 0.278 0.614
O 0.149 0.238 0.144
O 0.801 0.377 0.876
O 0.804 0.869 0.402
O 0.363 0.244 0.876
O 0.835 0.213 0.379
O 0.368 0.539 0.855
O 0.352 0.010 0.374
Y has 6 O at 2.21–2.36 Å; Ga has 5 or 6 O at 1.86–2.14 Å; B has 3 O at 1.34–1.42 Å.

The relaxation of S56 on the coarser k-mesh, printed by the script:
step   energy/eV  volume/Å³  force/(eV/Å)  pressure/GPa  cycles
   1  -420.61515    392.591        0.2279         1.327      15
   2   -420.6361    394.642        0.0405        -0.011      18
   3  -420.63685    395.054          0.02        -0.073      14

VASP's OSZICAR for S56, on the final 5×3×3 k-mesh:
       N       E                     dE             d eps       ncg     rms          rms(c)
DAV:   1    -0.420706324912E+03   -0.42071E+03   -0.74783E+00 10120   0.174E+01    0.310E+00
DAV:   2    -0.420641124733E+03    0.65200E-01   -0.79831E-01 13584   0.559E+00    0.346E+00
DAV:   3    -0.420646300285E+03   -0.51756E-02   -0.10567E-01 14144   0.144E+00    0.332E+00
DAV:   4    -0.420654125681E+03   -0.78254E-02   -0.43316E-02 15032   0.217E+00    0.203E+00
DAV:   5    -0.420639481016E+03    0.14645E-01   -0.33632E-02 13448   0.944E-01    0.848E-01
DAV:   6    -0.420639585616E+03   -0.10460E-03   -0.14882E-02 13800   0.113E+00    0.394E-01
DAV:   7    -0.420639795879E+03   -0.21026E-03   -0.20364E-03 12808   0.208E-01    0.441E-01
DAV:   8    -0.420639761646E+03    0.34234E-04   -0.50907E-04 14680   0.238E-01    0.443E-01
DAV:   9    -0.420640200765E+03   -0.43912E-03   -0.76112E-04 13496   0.364E-01    0.692E-01
DAV:  10    -0.420643282550E+03   -0.30818E-02   -0.91847E-03 13920   0.122E+00    0.148E+00
DAV:  11    -0.420644679148E+03   -0.13966E-02   -0.32004E-03 14408   0.304E-01    0.164E+00
DAV:  12    -0.420645463347E+03   -0.78420E-03   -0.36330E-04 15264   0.157E-01    0.178E+00
DAV:  13    -0.420644225557E+03    0.12378E-02   -0.53062E-04 13144   0.304E-01    0.150E+00
DAV:  14    -0.420647116278E+03   -0.28907E-02   -0.17481E-03 13688   0.549E-01    0.215E+00
DAV:  15    -0.420650075868E+03   -0.29596E-02   -0.23755E-03 14592   0.486E-01    0.263E+00
DAV:  16    -0.420643728847E+03    0.63470E-02   -0.76812E-03 14040   0.112E+00    0.130E+00
DAV:  17    -0.420639577991E+03    0.41509E-02   -0.92795E-03 14656   0.944E-01    0.343E-01
DAV:  18    -0.420639482703E+03    0.95288E-04   -0.16659E-03 12456   0.168E-01    0.293E-01
DAV:  19    -0.420638773483E+03    0.70922E-03   -0.39030E-04 15080   0.173E-01    0.110E-01
DAV:  20    -0.420637603639E+03    0.11698E-02   -0.66526E-04 14648   0.271E-01    0.370E-01
DAV:  21    -0.420637330027E+03    0.27361E-03   -0.19704E-04 13392   0.982E-02    0.483E-01
DAV:  22    -0.420637440265E+03   -0.11024E-03   -0.62014E-05  8326   0.979E-02    0.436E-01
DAV:  23    -0.420637919640E+03   -0.47937E-03   -0.51543E-04 14046   0.252E-01    0.287E-01
DAV:  24    -0.420638023089E+03   -0.10345E-03   -0.11427E-04  8398   0.508E-02    0.252E-01
DAV:  25    -0.420638116157E+03   -0.93068E-04   -0.19956E-05  7064   0.608E-02    0.198E-01
DAV:  26    -0.420638189646E+03   -0.73489E-04   -0.13324E-05  6614   0.329E-02    0.164E-01
DAV:  27    -0.420638196309E+03   -0.66627E-05   -0.66532E-06  6312   0.250E-02
   1 F= -.42063820E+03 E0= -.42063820E+03  d E =-.677585E-37

Ga2O3, as DFT relaxed it:
C2/m; a 12.222, b 3.039, c 5.808, α 90.0, β 103.8, γ 90.0
Ga 4i 0.341 0.000 0.686
Ga 4i 0.409 0.500 0.205
O 4i 0.004 0.500 0.745
O 4i 0.327 0.500 0.438
O 4i 0.166 0.000 0.109
Ga has 4 or 6 O at 1.83–2.07 Å.

The relaxation of Ga2O3 on the coarser k-mesh, printed by the script:
step  energy/eV  volume/Å³  force/(eV/Å)  pressure/GPa  cycles
   1  -99.74777     105.05        0.0953        -0.408      17
   2  -99.74947    104.726        0.0122         0.022      13

VASP's OSZICAR for Ga2O3, on the final 8×4×4 k-mesh:
       N       E                     dE             d eps       ncg     rms          rms(c)
DAV:   1    -0.997614120496E+02   -0.99761E+02   -0.30247E+00  9912   0.237E+01    0.363E+00
DAV:   2    -0.997462202524E+02    0.15192E-01   -0.45329E-01  9901   0.142E+01    0.289E+00
DAV:   3    -0.997534266803E+02   -0.72064E-02   -0.11976E-01  9965   0.482E+00    0.223E+00
DAV:   4    -0.997522765514E+02    0.11501E-02   -0.33390E-02 10845   0.389E+00    0.597E-01
DAV:   5    -0.997512183912E+02    0.10582E-02   -0.89449E-03 10850   0.184E+00    0.139E-01
DAV:   6    -0.997517642633E+02   -0.54587E-03   -0.28336E-03 10056   0.416E-01    0.154E-01
DAV:   7    -0.997512888260E+02    0.47544E-03   -0.20576E-04 10426   0.202E-01    0.132E-01
DAV:   8    -0.997514506840E+02   -0.16186E-03   -0.54677E-05 10429   0.944E-02    0.755E-02
DAV:   9    -0.997514993051E+02   -0.48621E-04   -0.34409E-05  9304   0.106E-01    0.369E-02
DAV:  10    -0.997515338469E+02   -0.34542E-04   -0.81272E-06  7008   0.274E-02    0.173E-02
DAV:  11    -0.997515446838E+02   -0.10837E-04   -0.13811E-06  5772   0.352E-02    0.903E-03
DAV:  12    -0.997515434157E+02    0.12681E-05   -0.79443E-07  5855   0.233E-02
   1 F= -.99751543E+02 E0= -.99751543E+02  d E =-.266897E-24

Ga4B2O9, as DFT relaxed it:
Cm; a 15.135, b 5.743, c 10.813, α 90.0, β 134.1, γ 90.0
Ga 4b 0.252 0.749 0.501
Ga 2a 0.657 0.000 0.632
Ga 2a 0.328 0.000 0.342
Ga 4b 0.256 0.252 0.009
Ga 2a 0.524 0.000 0.734
Ga 2a 0.509 0.000 0.175
B 2a 0.501 0.500 0.213
B 2a 0.502 0.500 0.777
B 2a 0.738 0.500 0.738
B 2a 0.214 0.500 0.219
O 4b 0.727 0.293 0.663
O 4b 0.267 0.712 0.339
O 2a 0.703 0.000 0.850
O 2a 0.297 0.000 0.148
O 2a 0.624 0.500 0.351
O 2a 0.376 0.500 0.657
O 4b 0.436 0.293 0.140
O 4b 0.568 0.704 0.839
O 2a 0.760 0.500 0.883
O 2a 0.259 0.500 0.134
O 2a 0.636 0.000 0.421
O 2a 0.359 0.000 0.603
O 2a 0.497 0.000 0.533
O 2a 0.082 0.500 0.099
Ga has 4 to 6 O at 1.78–2.07 Å; B has 3 or 4 O at 1.35–1.54 Å.

The relaxation of Ga4B2O9 on the coarser k-mesh, printed by the script:
step   energy/eV  volume/Å³  force/(eV/Å)  pressure/GPa  cycles
   1  -288.18775    339.634        0.1399        -0.451      31
   2  -288.19694    337.605        0.0442        -0.073      13
   3  -288.19825    337.282        0.0576         0.064      12
   4  -288.19957    337.588        0.0077         0.024      12

VASP's OSZICAR for Ga4B2O9, on the final 5×3×3 k-mesh:
       N       E                     dE             d eps       ncg     rms          rms(c)
DAV:   1    -0.288206279511E+03   -0.28821E+03   -0.66829E+00  9240   0.184E+01    0.350E+00
DAV:   2    -0.288198354267E+03    0.79252E-02   -0.73416E-01 11072   0.757E+00    0.442E+00
DAV:   3    -0.288211560303E+03   -0.13206E-01   -0.10322E-01 10616   0.183E+00    0.525E+00
DAV:   4    -0.288213334672E+03   -0.17744E-02   -0.76026E-02 11216   0.521E+00    0.528E+00
DAV:   5    -0.288223293341E+03   -0.99587E-02   -0.54414E-02 10800   0.166E+00    0.557E+00
DAV:   6    -0.288215628498E+03    0.76648E-02   -0.14851E-02  9816   0.164E+00    0.619E+00
DAV:   7    -0.288218724220E+03   -0.30957E-02   -0.53675E-03 10392   0.924E-01    0.676E+00
DAV:   8    -0.288219353845E+03   -0.62962E-03   -0.22330E-03 12752   0.251E-01    0.696E+00
DAV:   9    -0.288219593884E+03   -0.24004E-03   -0.19147E-04  9800   0.115E-01    0.672E+00
DAV:  10    -0.288220301301E+03   -0.70742E-03   -0.91177E-04 11504   0.429E-01    0.755E+00
DAV:  11    -0.288220521915E+03   -0.22061E-03   -0.22422E-04 10800   0.125E-01    0.769E+00
DAV:  12    -0.288220428168E+03    0.93748E-04   -0.13255E-04  7344   0.177E-01    0.740E+00
DAV:  13    -0.288217174217E+03    0.32540E-02   -0.51351E-03 11760   0.112E+00    0.563E+00
DAV:  14    -0.288212823122E+03    0.43511E-02   -0.68029E-03 11808   0.120E+00    0.409E+00
DAV:  15    -0.288211274017E+03    0.15491E-02   -0.32290E-03 12104   0.477E-01    0.337E+00
DAV:  16    -0.288209841851E+03    0.14322E-02   -0.11008E-03 12416   0.337E-01    0.284E+00
DAV:  17    -0.288208223904E+03    0.16179E-02   -0.72794E-04 11996   0.320E-01    0.222E+00
DAV:  18    -0.288207107882E+03    0.11160E-02   -0.59717E-04 12024   0.184E-01    0.178E+00
DAV:  19    -0.288203795634E+03    0.33122E-02   -0.11087E-03 11864   0.496E-01    0.675E-01
DAV:  20    -0.288202193428E+03    0.16022E-02   -0.63618E-04 11976   0.310E-01    0.187E-01
DAV:  21    -0.288202389633E+03   -0.19621E-03   -0.23520E-04  8440   0.107E-01    0.253E-01
DAV:  22    -0.288202262592E+03    0.12704E-03   -0.23450E-05  6784   0.611E-02    0.212E-01
DAV:  23    -0.288202341642E+03   -0.79049E-04   -0.70059E-06  6064   0.220E-02    0.238E-01
DAV:  24    -0.288201607188E+03    0.73445E-03   -0.34054E-05  7176   0.130E-01    0.123E-02
DAV:  25    -0.288201486125E+03    0.12106E-03   -0.27642E-05  7080   0.508E-02    0.368E-02
DAV:  26    -0.288201532774E+03   -0.46649E-04   -0.11480E-05  6256   0.328E-02    0.198E-02
DAV:  27    -0.288201516451E+03    0.16323E-04   -0.29785E-06  5692   0.152E-02    0.238E-02
DAV:  28    -0.288201555240E+03   -0.38789E-04   -0.19193E-06  5744   0.223E-02    0.118E-02
DAV:  29    -0.288201564845E+03   -0.96046E-05   -0.95236E-07  5272   0.652E-03    0.813E-03
DAV:  30    -0.288201571217E+03   -0.63716E-05   -0.64267E-07  5304   0.101E-02
   1 F= -.28820157E+03 E0= -.28820157E+03  d E =-.377606E-11

Ga4B6O15, as DFT relaxed it:
R3; a 11.800, b 11.800, c 6.576, α 90.0, β 90.0, γ 120.0
Ga 9b 0.770 0.027 0.940
Ga 3a 0.000 0.000 0.999
B 9b 0.149 0.527 0.348
B 9b 0.804 0.941 0.342
O 9b 0.799 0.179 0.099
O 9b 0.032 0.162 0.473
O 9b 0.820 0.388 0.143
O 9b 0.452 0.822 0.810
O 9b 0.722 0.984 0.405
Ga has 6 O at 1.91–2.02 Å; B has 3 O at 1.35–1.39 Å.

The relaxation of Ga4B6O15 on the coarser k-mesh, printed by the script:
step   energy/eV  volume/Å³  force/(eV/Å)  pressure/GPa  cycles
   1  -233.63551    268.276        0.1037        -0.666      14
   2  -233.64958     262.94        0.1199         0.734      11
   3  -233.66435    263.757        0.0455         0.099      14
   4  -233.66624    264.301         0.023         -0.17      12

VASP's OSZICAR for Ga4B6O15, on the final 4×4×4 k-mesh:
       N       E                     dE             d eps       ncg     rms          rms(c)
DAV:   1    -0.233678670393E+03   -0.23368E+03   -0.49281E+00  3984   0.176E+01    0.217E+00
DAV:   2    -0.233667012256E+03    0.11658E-01   -0.53318E-01  5496   0.603E+00    0.345E+00
DAV:   3    -0.233673058899E+03   -0.60466E-02   -0.42485E-02  5136   0.123E+00    0.334E+00
DAV:   4    -0.233671734742E+03    0.13242E-02   -0.40893E-02  5560   0.274E+00    0.887E-01
DAV:   5    -0.233668040892E+03    0.36938E-02   -0.12210E-02  5296   0.191E+00    0.249E-01
DAV:   6    -0.233667847961E+03    0.19293E-03   -0.34421E-03  5792   0.749E-01    0.277E-01
DAV:   7    -0.233667957954E+03   -0.10999E-03   -0.10785E-03  4568   0.195E-01    0.300E-01
DAV:   8    -0.233667956995E+03    0.95941E-06   -0.10705E-04  5232   0.407E-02    0.341E-01
DAV:   9    -0.233668185633E+03   -0.22864E-03   -0.24308E-05  3576   0.886E-02    0.463E-01
DAV:  10    -0.233667851417E+03    0.33422E-03   -0.11246E-03  4512   0.660E-01    0.209E-01
DAV:  11    -0.233667819104E+03    0.32313E-04   -0.16018E-04  4168   0.167E-01    0.214E-01
DAV:  12    -0.233667956906E+03   -0.13780E-03   -0.17683E-04  4008   0.180E-01    0.230E-01
DAV:  13    -0.233668426354E+03   -0.46945E-03   -0.51035E-04  5304   0.255E-01    0.302E-01
DAV:  14    -0.233669309273E+03   -0.88292E-03   -0.75636E-04  4608   0.417E-01    0.403E-01
DAV:  15    -0.233670221406E+03   -0.91213E-03   -0.62087E-04  5312   0.347E-01    0.504E-01
DAV:  16    -0.233668675801E+03    0.15456E-02   -0.80343E-04  4808   0.551E-01    0.394E-01
DAV:  17    -0.233665363745E+03    0.33121E-02   -0.80419E-03  4704   0.161E+00    0.618E-01
DAV:  18    -0.233665067308E+03    0.29644E-03   -0.33533E-03  4984   0.470E-01    0.803E-01
DAV:  19    -0.233665248331E+03   -0.18102E-03   -0.35629E-04  3960   0.198E-01    0.734E-01
DAV:  20    -0.233665554904E+03   -0.30657E-03   -0.54448E-04  4288   0.463E-01    0.705E-01
DAV:  21    -0.233665723405E+03   -0.16850E-03   -0.11008E-04  3568   0.210E-01    0.598E-01
DAV:  22    -0.233666317599E+03   -0.59419E-03   -0.56280E-04  4688   0.433E-01    0.296E-01
DAV:  23    -0.233666490349E+03   -0.17275E-03   -0.15968E-04  4232   0.830E-02    0.230E-01
DAV:  24    -0.233666640903E+03   -0.15055E-03   -0.64398E-06  2664   0.560E-02    0.167E-01
DAV:  25    -0.233666888833E+03   -0.24793E-03   -0.13509E-05  3000   0.589E-02    0.658E-02
DAV:  26    -0.233667021204E+03   -0.13237E-03   -0.16216E-05  2888   0.236E-02    0.132E-02
DAV:  27    -0.233667047570E+03   -0.26366E-04   -0.41174E-06  2488   0.178E-02    0.543E-03
DAV:  28    -0.233667061684E+03   -0.14114E-04   -0.15559E-06  2424   0.106E-02    0.485E-03
DAV:  29    -0.233667057640E+03    0.40437E-05   -0.65141E-07  2384   0.107E-02
   1 F= -.23366706E+03 E0= -.23366706E+03  d E =-.103688E-19

B2O3, as DFT relaxed it:
Cmc21; a 7.787, b 4.596, c 4.124, α 90.0, β 90.0, γ 90.0
B 8b 0.664 0.339 0.432
O 4a 0.000 0.750 0.502
O 8b 0.293 0.631 0.580
B has 4 O at 1.38–1.51 Å.

The relaxation of B2O3 on the coarser k-mesh, printed by the script:
step  energy/eV  volume/Å³  force/(eV/Å)  pressure/GPa  cycles
   1  -89.48263      74.31        0.0625        -0.774       8
   2  -89.48444     73.675        0.0291        -0.031       9
   3  -89.48498     73.806        0.0028         0.015       9

VASP's OSZICAR for B2O3, on the final 6×6×6 k-mesh:
       N       E                     dE             d eps       ncg     rms          rms(c)
DAV:   1    -0.894939209187E+02   -0.89494E+02   -0.18401E+00  5272   0.190E+01    0.110E+00
DAV:   2    -0.894844545550E+02    0.94664E-02   -0.88854E-02  6264   0.454E+00    0.586E-01
DAV:   3    -0.894848408079E+02   -0.38625E-03   -0.20104E-02  6680   0.136E+00    0.250E-01
DAV:   4    -0.894852429866E+02   -0.40218E-03   -0.37626E-03  6752   0.135E+00    0.137E-01
DAV:   5    -0.894849181009E+02    0.32489E-03   -0.10006E-03  6608   0.659E-01    0.170E-02
DAV:   6    -0.894849621139E+02   -0.44013E-04   -0.33806E-04  6504   0.132E-01    0.256E-02
DAV:   7    -0.894849564926E+02    0.56213E-05   -0.17008E-05  6088   0.830E-02    0.844E-03
DAV:   8    -0.894849565793E+02   -0.86728E-07   -0.44183E-06  3600   0.267E-02
   1 F= -.89484957E+02 E0= -.89484957E+02  d E =-.512588E-11

Y2B4O9, as DFT relaxed it:
P-1; a 6.128, b 6.386, c 7.456, α 102.7, β 97.2, γ 102.5
Y 2i 0.451 0.908 0.714
Y 2i 0.112 0.323 0.641
B 2i 0.996 0.145 0.189
B 2i 0.375 0.643 0.350
B 2i 0.267 0.665 0.019
B 2i 0.339 0.317 0.072
O 2i 0.581 0.818 0.446
O 2i 0.765 0.264 0.788
O 2i 0.779 0.407 0.523
O 2i 0.865 0.286 0.144
O 2i 0.539 0.539 0.748
O 2i 0.775 0.573 0.041
O 2i 0.812 0.872 0.882
O 2i 0.067 0.954 0.675
O 2i 0.497 0.210 0.979
Y has 9 or 10 O at 2.25–2.62 Å; B has 3 or 4 O at 1.36–1.55 Å.

The relaxation of Y2B4O9 on the coarser k-mesh, printed by the script:
step   energy/eV  volume/Å³  force/(eV/Å)  pressure/GPa  cycles
   1  -337.02262    275.666         0.119        -0.881       9
   2  -337.04366    273.215        0.0379         0.011      11

VASP's OSZICAR for Y2B4O9, on the final 4×4×3 k-mesh:
       N       E                     dE             d eps       ncg     rms          rms(c)
DAV:   1    -0.337163317239E+03   -0.33716E+03   -0.57122E+00  8528   0.162E+01    0.299E+00
DAV:   2    -0.337048769702E+03    0.11455E+00   -0.41652E-01  9384   0.499E+00    0.127E+00
DAV:   3    -0.337046533739E+03    0.22360E-02   -0.13883E-01  9496   0.180E+00    0.878E-01
DAV:   4    -0.337046009293E+03    0.52445E-03   -0.18342E-02  9640   0.929E-01    0.424E-01
DAV:   5    -0.337046139244E+03   -0.12995E-03   -0.44471E-03  7576   0.323E-01    0.156E-01
DAV:   6    -0.337046059044E+03    0.80200E-04   -0.77025E-04  9752   0.208E-01    0.492E-02
DAV:   7    -0.337046076773E+03   -0.17730E-04   -0.91118E-05  9328   0.479E-02    0.227E-02
DAV:   8    -0.337046070098E+03    0.66752E-05   -0.17347E-05  5024   0.360E-02
   1 F= -.33704607E+03 E0= -.33704607E+03  d E =-.460200E-44

YB5O9, as DFT relaxed it:
P21/c; a 6.301, b 11.295, c 7.961, α 90.0, β 105.4, γ 90.0
Y 4e 0.755 0.182 0.145
B 4e 0.794 0.876 0.085
B 4e 0.873 0.473 0.256
B 4e 0.762 0.746 0.326
B 4e 0.714 0.056 0.450
B 4e 0.496 0.904 0.221
O 4e 0.908 0.987 0.160
O 4e 0.882 0.781 0.215
O 4e 0.794 0.518 0.090
O 4e 0.851 0.652 0.426
O 4e 0.771 0.172 0.450
O 4e 0.745 0.400 0.326
O 4e 0.559 0.885 0.060
O 4e 0.580 0.016 0.296
O 4e 0.570 0.799 0.336
Y has 9 O at 2.28–2.71 Å; B has 3 or 4 O at 1.36–1.49 Å.

The relaxation of YB5O9 on the coarser k-mesh, printed by the script:
step   energy/eV  volume/Å³  force/(eV/Å)  pressure/GPa  cycles
   1  -605.77159    565.585        0.1462        -1.939       9
   2  -605.93673     554.34        0.1679          -0.5      11
   3  -605.99428    545.814        0.3014        -0.322      11
   4  -606.00276    545.539        0.1352         0.134       9
   5  -606.01742    546.469         0.035         0.105      10
   6  -606.01927     546.11        0.0385        -0.121      10

VASP's OSZICAR for YB5O9, on the final 4×3×2 k-mesh:
       N       E                     dE             d eps       ncg     rms          rms(c)
DAV:   1    -0.606242997216E+03   -0.60624E+03   -0.11288E+01  8475   0.173E+01    0.350E+00
DAV:   2    -0.606025085064E+03    0.21791E+00   -0.69345E-01  9420   0.463E+00    0.167E+00
DAV:   3    -0.606021078146E+03    0.40069E-02   -0.26883E-01  9735   0.185E+00    0.976E-01
DAV:   4    -0.606020059598E+03    0.10185E-02   -0.31218E-02  9435   0.924E-01    0.521E-01
DAV:   5    -0.606020744337E+03   -0.68474E-03   -0.79080E-03  8385   0.332E-01    0.238E-01
DAV:   6    -0.606020412723E+03    0.33161E-03   -0.19501E-03  9840   0.234E-01    0.523E-02
DAV:   7    -0.606020446357E+03   -0.33634E-04   -0.18585E-04  9345   0.605E-02    0.371E-02
DAV:   8    -0.606020431264E+03    0.15093E-04   -0.24844E-05  4425   0.279E-02
   1 F= -.60602043E+03 E0= -.60602043E+03  d E =-.284335E-36

YB3O6, as DFT relaxed it:
C2/c; a 9.819, b 8.307, c 6.032, α 90.0, β 127.9, γ 90.0
Y 4e 0.000 0.751 0.750
B 4e 0.000 0.250 0.750
B 8f 0.250 0.436 0.120
O 8f 0.098 0.149 0.694
O 8f 0.249 0.592 0.066
O 8f 0.902 0.350 0.498
Y has 8 O at 2.37–2.38 Å; B has 3 or 4 O at 1.33–1.46 Å.

The relaxation of YB3O6 on the coarser k-mesh, printed by the script:
step   energy/eV  volume/Å³  force/(eV/Å)  pressure/GPa  cycles
   1  -213.25542    196.272        0.0899        -1.295       9
   2  -213.27364    194.164        0.0108         0.043      10

VASP's OSZICAR for YB3O6, on the final 5×4×4 k-mesh:
       N       E                     dE             d eps       ncg     rms          rms(c)
DAV:   1    -0.213317894849E+03   -0.21332E+03   -0.32236E+00  5956   0.154E+01    0.213E+00
DAV:   2    -0.213276644738E+03    0.41250E-01   -0.21068E-01  6608   0.344E+00    0.110E+00
DAV:   3    -0.213273700782E+03    0.29440E-02   -0.52935E-02  7040   0.160E+00    0.536E-01
DAV:   4    -0.213274034739E+03   -0.33396E-03   -0.76723E-03  6992   0.551E-01    0.342E-01
DAV:   5    -0.213274191738E+03   -0.15700E-03   -0.10445E-03  5880   0.236E-01    0.123E-01
DAV:   6    -0.213274217459E+03   -0.25721E-04   -0.27684E-04  7088   0.149E-01    0.214E-02
DAV:   7    -0.213274219039E+03   -0.15799E-05   -0.44538E-05  6860   0.486E-02
   1 F= -.21327422E+03 E0= -.21327422E+03  d E =-.188740E-44

YGaB2O6, as DFT relaxed it:
R-3; a 4.751, b 4.751, c 15.451, α 90.0, β 90.0, γ 120.0
Y 3b 0.333 0.667 0.167
Ga 3a 0.000 0.000 0.000
B 6c 0.667 0.333 0.073
O 18f 0.939 0.302 0.076
Y has 6 O at 2.29 Å; Ga has 6 O at 1.98 Å; B has 3 O at 1.38 Å.

The relaxation of YGaB2O6 on the coarser k-mesh, printed by the script:
step   energy/eV  volume/Å³  force/(eV/Å)  pressure/GPa  cycles
   1  -109.19965    100.057        0.0716         1.112      14
   2  -109.20277    100.673        0.0014        -0.002      12

VASP's OSZICAR for YGaB2O6, on the final 6×6×5 k-mesh:
       N       E                     dE             d eps       ncg     rms          rms(c)
DAV:   1    -0.109218941866E+03   -0.10922E+03   -0.23881E+00 10472   0.193E+01    0.163E+00
DAV:   2    -0.109205579764E+03    0.13362E-01   -0.17975E-01 13280   0.507E+00    0.143E+00
DAV:   3    -0.109204839356E+03    0.74041E-03   -0.21772E-02 12048   0.108E+00    0.132E+00
DAV:   4    -0.109204219424E+03    0.61993E-03   -0.38935E-03 12864   0.441E-01    0.781E-01
DAV:   5    -0.109203514039E+03    0.70539E-03   -0.15687E-03 14784   0.266E-01    0.252E-01
DAV:   6    -0.109203240891E+03    0.27315E-03   -0.16629E-04 13008   0.718E-02    0.888E-02
DAV:   7    -0.109203159731E+03    0.81160E-04   -0.26758E-05 12584   0.411E-02    0.199E-02
DAV:   8    -0.109203152442E+03    0.72887E-05   -0.32623E-06  7864   0.162E-02    0.422E-03
DAV:   9    -0.109203152078E+03    0.36416E-06   -0.65179E-07  7048   0.916E-03
   1 F= -.10920315E+03 E0= -.10920315E+03  d E =-.163467E-14

YGa2B3O9, as DFT relaxed it:
P321; a 4.667, b 4.667, c 7.600, α 90.0, β 90.0, γ 120.0
Y 1b 0.000 0.000 0.500
Ga 2d 0.333 0.667 0.152
B 2d 0.667 0.333 0.301
B 1a 0.000 0.000 0.000
O 6g 0.611 0.974 0.691
O 3e 0.000 0.296 0.000
Y has 6 O at 2.28 Å; Ga has 6 O at 1.97–2.01 Å; B has 3 O at 1.37–1.38 Å.

The relaxation of YGa2B3O9 on the coarser k-mesh, printed by the script:
step   energy/eV  volume/Å³  force/(eV/Å)  pressure/GPa  cycles
   1  -156.60714    142.302        0.0941         1.376      15
   2  -156.61419    143.331        0.0028          0.03      15

VASP's OSZICAR for YGa2B3O9, on the final 6×6×3 k-mesh:
       N       E                     dE             d eps       ncg     rms          rms(c)
DAV:   1    -0.156652599804E+03   -0.15665E+03   -0.27429E+00  3352   0.156E+01    0.222E+00
DAV:   2    -0.156613970336E+03    0.38629E-01   -0.30898E-01  4056   0.549E+00    0.197E+00
DAV:   3    -0.156615706912E+03   -0.17366E-02   -0.51310E-02  4216   0.138E+00    0.165E+00
DAV:   4    -0.156617018603E+03   -0.13117E-02   -0.12177E-02  4336   0.841E-01    0.825E-01
DAV:   5    -0.156613992589E+03    0.30260E-02   -0.63196E-03  4192   0.484E-01    0.186E-01
DAV:   6    -0.156614546914E+03   -0.55433E-03   -0.12584E-03  3952   0.265E-01    0.241E-01
DAV:   7    -0.156614285562E+03    0.26135E-03   -0.15100E-04  4584   0.706E-02    0.106E-01
DAV:   8    -0.156614211477E+03    0.74085E-04   -0.31016E-05  3736   0.648E-02    0.661E-02
DAV:   9    -0.156614085939E+03    0.12554E-03   -0.88314E-06  2768   0.285E-02    0.171E-02
DAV:  10    -0.156614153172E+03   -0.67233E-04   -0.41803E-06  2232   0.205E-02    0.247E-02
DAV:  11    -0.156614096469E+03    0.56702E-04   -0.24788E-06  2272   0.163E-02    0.471E-03
DAV:  12    -0.156614105361E+03   -0.88919E-05   -0.10708E-06  2064   0.906E-03    0.205E-03
DAV:  13    -0.156614104213E+03    0.11483E-05   -0.43719E-07  1952   0.599E-03
   1 F= -.15661410E+03 E0= -.15661410E+03  d E =-.121175E-13
